# Powder patterns and thermal motion: Cs16ScGaFeCoH28, polymorph S67

DFT here is VASP in r²SCAN+rVV10.

The nominal charges in Cs16ScGaFeCoH28 are Cs +1, Sc +3, Ga +3, Fe +3, Co +3 and H -1.

Conventional cell of polymorph S67 in DFT, without thermal expansion
| Space group | a (Å) | b | c | α (°) | β | γ |
| --- | --- | --- | --- | --- | --- | --- |
| P1 | 10.145 | 10.230 | 12.553 | 112.2 | 103.9 | 100.7 |

Its highest X-ray peaks from 2θ = 3.1° to 70°, simulated for a wavelength of 1.5406 Å and lines 0.12° wide, each given by the reflection that adds the most at its top, and how far the learned potential's own cell would shift that
| h k l | d (Å) | 2θ (°) | Peak's height (highest = 100) | Shift in 2θ (°) |
| --- | --- | --- | --- | --- |
| 1 1 −3 | 4.102 | 21.64 | 100 | 0.10 |
| 2 0 1 | 3.858 | 23.03 | 56 | −0.05 |
| 0 2 −3 | 3.762 | 23.63 | 81 | 0.20 |
| −3 1 1 | 3.327 | 26.78 | 73 | −0.17 |
| 1 −3 0 | 3.156 | 28.25 | 66 | −0.05 |
| 1 2 1 | 3.040 | 29.35 | 58 | −0.06 |

Mean square displacements in S67 at 300 K, in the learned potential (Å²)
| H | Sc | Fe | Co | Ga | Cs |
| --- | --- | --- | --- | --- | --- |
| 0.0667 | 0.0299 | 0.0236 | 0.0258 | 0.0498 | 0.0502 |

Limits and warnings
Texture, absorption, anomalous scattering and diffuse scattering are left out.
No thermal expansion could be calculated for S67, so its cell is the static one, and a warm sample's lines would shift.
The neutron pattern is the nuclei's alone, with no magnetic lines.
In S67 42% of the rms force at 300 K isn't harmonic, so its values at that temperature and above are rough.
For Cs in S67 45% of the rms force isn't harmonic at 100 K, so that element's motion is rough from there.
No separate long-range electric term is added to the phonons, so the splitting of longitudinal from transverse optical modes is missing at Γ and rough near it.
Ordinary hydrogen gives neutrons a large incoherent background, and the deuteride's strengths would differ.
Fluorescence from Co and Fe would raise the background at this wavelength (copper Kα₁).
